# A search under pressure: Dy3Au4F13

DFT here is VASP in r²SCAN+rVV10.

P1 at 15 GPa, as DFT relaxed it:
P-1; a 6.637, b 7.422, c 9.368, α 89.7, β 85.9, γ 73.6
Dy 1h 0.500 0.500 0.500
Dy 2i 0.027 0.873 0.677
Dy 2i 0.945 0.637 0.324
Dy 1f 0.500 0.000 0.500
Au 2i 0.446 0.765 0.150
Au 2i 0.729 0.429 0.017
Au 2i 0.583 0.721 0.861
Au 2i 0.723 0.950 0.013
F 2i 0.123 0.077 0.534
F 2i 0.301 0.514 0.292
F 2i 0.369 0.776 0.658
F 2i 0.108 0.860 0.910
F 2i 0.664 0.539 0.279
F 2i 0.105 0.617 0.534
F 2i 0.652 0.209 0.594
F 2i 0.966 0.636 0.793
F 2i 0.699 0.698 0.506
F 2i 0.904 0.658 0.079
F 2i 0.073 0.853 0.217
F 2i 0.324 0.115 0.723
F 2i 0.318 0.088 0.290
Dy has 8 to 12 F at 2.17–2.51 Å; Au has 4 or 6 F at 2.19–2.64 Å.

VASP's OSZICAR for P1 at 15 GPa, and the stress from its OUTCAR, to which the script adds a correction for the finite basis (the Pulay stress):
       N       E                     dE             d eps       ncg     rms          rms(c)
DAV:   1    -0.774939576120E+03   -0.77494E+03   -0.10400E+01 15356   0.206E+01    0.139E+01
DAV:   2    -0.774900459542E+03    0.39117E-01   -0.18732E+00 14900   0.136E+01    0.982E+00
DAV:   3    -0.774883459524E+03    0.17000E-01   -0.80348E-01 15932   0.943E+00    0.616E+00
DAV:   4    -0.774869483090E+03    0.13976E-01   -0.35378E-01 17084   0.546E+00    0.182E+00
DAV:   5    -0.774861849352E+03    0.76337E-02   -0.70161E-02 16444   0.260E+00    0.574E-01
DAV:   6    -0.774862380832E+03   -0.53148E-03   -0.11432E-02 17124   0.675E-01    0.324E-01
DAV:   7    -0.774862125357E+03    0.25548E-03   -0.30888E-03 16764   0.564E-01    0.184E-01
DAV:   8    -0.774862128633E+03   -0.32759E-05   -0.64089E-04 16284   0.168E-01    0.544E-02
DAV:   9    -0.774862127201E+03    0.14322E-05   -0.72212E-05 10388   0.911E-02
   1 F= -.77486213E+03 E0= -.77486094E+03  d E =-.236946E-02
  in kB     147.75718   148.69860   148.19617     0.29805    -0.28444     0.21719
  external pressure =      148.22 kB  Pullay stress =        0.00 kB

P3 at 15 GPa, as DFT relaxed it:
P-1; a 6.476, b 6.506, c 12.463, α 84.7, β 80.3, γ 60.7
Dy 2i 0.375 0.159 0.366
Dy 2i 0.051 0.842 0.364
Dy 2i 0.306 0.485 0.631
Au 2i 0.416 0.484 0.913
Au 2i 0.235 0.931 0.090
Au 2i 0.337 0.091 0.907
Au 2i 0.857 0.575 0.928
F 2i 0.277 0.829 0.679
F 2i 0.962 0.222 0.813
F 2i 0.413 0.604 0.266
F 2i 0.407 0.278 0.184
F 2i 0.292 0.150 0.552
F 2i 0.646 0.163 0.571
F 2i 0.170 0.076 0.269
F 2i 0.860 0.158 0.085
F 2i 0.049 0.504 0.352
F 2i 0.632 0.542 0.551
F 2i 0.873 0.446 0.198
F 2i 0.634 0.846 0.266
F 2i 0.973 0.197 0.452
Dy has 10 F at 2.19–2.61 Å; Au has 2 to 4 F at 2.10–2.55 Å; Au–Au contacts of 2.54–2.57 Å.

VASP's OSZICAR for P3 at 15 GPa, and the stress from its OUTCAR, to which the script adds a correction for the finite basis (the Pulay stress):
       N       E                     dE             d eps       ncg     rms          rms(c)
DAV:   1     0.104261807834E+05    0.10426E+05   -0.19755E+05 56344   0.244E+03
DAV:   2     0.108683019838E+04   -0.93394E+04   -0.88613E+04 53760   0.122E+03
DAV:   3    -0.704366955518E+03   -0.17912E+04   -0.16661E+04102960   0.620E+02
DAV:   4    -0.944424032784E+03   -0.24006E+03   -0.23186E+03101504   0.279E+02
DAV:   5    -0.964534547265E+03   -0.20111E+02   -0.19624E+02106520   0.831E+01
DAV:   6    -0.966049138314E+03   -0.15146E+01   -0.14751E+01101816   0.217E+01    0.101E+02
DAV:   7    -0.788553972581E+03    0.17750E+03   -0.66148E+01 90696   0.543E+01    0.747E+01
DAV:   8    -0.776989521843E+03    0.11564E+02   -0.66012E+01 99184   0.518E+01    0.518E+01
DAV:   9    -0.779161294559E+03   -0.21718E+01   -0.11624E+01103480   0.229E+01    0.402E+01
DAV:  10    -0.775981597901E+03    0.31797E+01   -0.10133E+01 86928   0.333E+01    0.994E+00
DAV:  11    -0.776163848959E+03   -0.18225E+00   -0.39545E+00 94632   0.143E+01    0.475E+00
DAV:  12    -0.776094389598E+03    0.69459E-01   -0.60362E-01104264   0.482E+00    0.196E+00
DAV:  13    -0.776068874900E+03    0.25515E-01   -0.93732E-02 90336   0.158E+00    0.146E+00
DAV:  14    -0.776048176841E+03    0.20698E-01   -0.15693E-02 99712   0.980E-01    0.105E+00
DAV:  15    -0.775999222125E+03    0.48955E-01   -0.38579E-02 99912   0.355E+00    0.590E-01
DAV:  16    -0.776002187372E+03   -0.29652E-02   -0.64948E-02 98088   0.111E+00    0.447E-01
DAV:  17    -0.776001557068E+03    0.63030E-03   -0.34183E-03 86472   0.413E-01    0.414E-01
DAV:  18    -0.775998592210E+03    0.29649E-02   -0.34337E-03 96520   0.899E-01    0.282E-01
DAV:  19    -0.775998925191E+03   -0.33298E-03   -0.57989E-03 96168   0.412E-01    0.237E-01
DAV:  20    -0.775998510020E+03    0.41517E-03   -0.17566E-03 97448   0.262E-01    0.871E-02
DAV:  21    -0.775998338273E+03    0.17175E-03   -0.15260E-04 61872   0.228E-01    0.560E-02
DAV:  22    -0.775998370544E+03   -0.32271E-04   -0.50898E-04 89456   0.115E-01    0.391E-02
DAV:  23    -0.775998369502E+03    0.10427E-05   -0.23058E-05 42200   0.488E-02
   1 F= -.77599837E+03 E0= -.77597823E+03  d E =-.402801E-01  mag=     1.0245
  in kB     146.78265   146.48617   147.02626     0.14228    -0.04217    -0.10939
  external pressure =      146.77 kB  Pullay stress =        0.00 kB

P4 at 15 GPa, as DFT relaxed it:
P-1; a 6.623, b 7.412, c 10.078, α 68.6, β 80.8, γ 73.9
Dy 2i 0.976 0.715 0.821
Dy 1d 0.500 0.000 0.000
Dy 2i 0.944 0.222 0.825
Dy 1e 0.500 0.500 0.000
Au 2i 0.432 0.956 0.642
Au 2i 0.270 0.815 0.488
Au 2i 0.727 0.682 0.508
Au 2i 0.445 0.441 0.649
F 2i 0.965 0.989 0.297
F 2i 0.103 0.100 0.037
F 2i 0.369 0.202 0.157
F 2i 0.338 0.854 0.221
F 2i 0.317 0.691 0.791
F 2i 0.699 0.196 0.005
F 2i 0.328 0.505 0.225
F 2i 0.111 0.159 0.409
F 2i 0.348 0.337 0.905
F 2i 0.703 0.885 0.203
F 2i 0.072 0.491 0.717
F 2i 0.123 0.559 0.036
F 2i 0.101 0.636 0.421
Dy has 8 to 12 F at 2.18–2.53 Å; Au has 4 to 6 F at 2.21–2.73 Å; Au–Au contacts of 2.57 Å.

VASP's OSZICAR for P4 at 15 GPa, and the stress from its OUTCAR, to which the script adds a correction for the finite basis (the Pulay stress):
       N       E                     dE             d eps       ncg     rms          rms(c)
DAV:   1    -0.774842173636E+03   -0.77484E+03   -0.10090E+01 21232   0.193E+01    0.133E+01
DAV:   2    -0.774784575182E+03    0.57598E-01   -0.15805E+00 20992   0.117E+01    0.898E+00
DAV:   3    -0.774783286518E+03    0.12887E-02   -0.48782E-01 22456   0.879E+00    0.514E+00
DAV:   4    -0.774763208292E+03    0.20078E-01   -0.19085E-01 23248   0.446E+00    0.106E+00
DAV:   5    -0.774762008535E+03    0.11998E-02   -0.32511E-02 23104   0.149E+00    0.507E-01
DAV:   6    -0.774761933739E+03    0.74796E-04   -0.58107E-03 23128   0.643E-01    0.356E-01
DAV:   7    -0.774761821191E+03    0.11255E-03   -0.14977E-03 22464   0.460E-01    0.126E-01
DAV:   8    -0.774761855711E+03   -0.34519E-04   -0.42244E-04 22160   0.117E-01    0.439E-02
DAV:   9    -0.774761842656E+03    0.13055E-04   -0.22643E-05 10160   0.752E-02    0.278E-02
DAV:  10    -0.774761838780E+03    0.38756E-05   -0.13546E-05  9400   0.469E-02
   1 F= -.77476184E+03 E0= -.77476051E+03  d E =-.266468E-02
  in kB     146.93902   146.74718   147.16156     0.32179     0.18024    -0.14823
  external pressure =      146.95 kB  Pullay stress =        0.00 kB

Au at 15 GPa, as DFT relaxed it:
Fm-3m; a 4.004, b 4.004, c 4.004, α 90.0, β 90.0, γ 90.0
Au 4a 0.000 0.000 0.000
Au has 12 neighbours at 2.83 Å.

VASP's OSZICAR for Au at 15 GPa, and the stress from its OUTCAR, to which the script adds a correction for the finite basis (the Pulay stress):
       N       E                     dE             d eps       ncg     rms          rms(c)
DAV:   1    -0.493865476470E+02   -0.49387E+02   -0.58584E-01  7992   0.126E+01    0.523E+00
DAV:   2    -0.493754748473E+02    0.11073E-01   -0.74667E-03  7856   0.159E+00    0.340E+00
DAV:   3    -0.493748267440E+02    0.64810E-03   -0.31745E-03  7944   0.834E-01    0.539E-01
DAV:   4    -0.493747036464E+02    0.12310E-03   -0.25968E-04  7576   0.436E-01    0.301E-02
DAV:   5    -0.493747127545E+02   -0.91081E-05   -0.13317E-05  6840   0.359E-02    0.212E-02
DAV:   6    -0.493747147436E+02   -0.19890E-05   -0.29098E-07  6080   0.127E-02    0.113E-03
DAV:   7    -0.493747148157E+02   -0.72165E-07   -0.73736E-08  3904   0.280E-03
   1 F= -.49374715E+02 E0= -.49374213E+02  d E =-.100374E-02
  in kB     148.97194   148.97194   148.97194    -0.00000     0.00000    -0.00000
  external pressure =      148.97 kB  Pullay stress =        0.00 kB

Au3F8 at 15 GPa, as DFT relaxed it:
P21/c; a 4.671, b 10.238, c 6.958, α 90.0, β 132.0, γ 90.0
Au 4e 0.239 0.320 0.565
Au 2c 0.000 0.000 0.500
F 4e 0.126 0.484 0.396
F 4e 0.468 0.903 0.596
F 4e 0.413 0.347 0.246
F 4e 0.924 0.275 0.747
Au has 4 or 6 F at 1.91–2.41 Å.

VASP's OSZICAR for Au3F8 at 15 GPa, and the stress from its OUTCAR, to which the script adds a correction for the finite basis (the Pulay stress):
       N       E                     dE             d eps       ncg     rms          rms(c)
DAV:   1     0.730406391151E+04    0.73041E+04   -0.11470E+05 15360   0.261E+03
DAV:   2     0.934455014044E+03   -0.63696E+04   -0.60554E+04 14568   0.131E+03
DAV:   3    -0.325950642693E+03   -0.12604E+04   -0.11895E+04 26256   0.730E+02
DAV:   4    -0.488623622541E+03   -0.16267E+03   -0.15736E+03 27928   0.307E+02
DAV:   5    -0.499512231535E+03   -0.10889E+02   -0.10727E+02 28784   0.861E+01
DAV:   6    -0.500088757169E+03   -0.57653E+00   -0.57198E+00 28184   0.185E+01    0.664E+01
DAV:   7    -0.371622109885E+03    0.12847E+03   -0.54976E+01 26312   0.792E+01    0.489E+01
DAV:   8    -0.363984853179E+03    0.76373E+01   -0.25503E+01 29120   0.502E+01    0.478E+01
DAV:   9    -0.364377860173E+03   -0.39301E+00   -0.22818E+00 27864   0.989E+00    0.450E+01
DAV:  10    -0.364176982531E+03    0.20088E+00   -0.13944E+00 25992   0.143E+01    0.187E+01
DAV:  11    -0.364129120193E+03    0.47862E-01   -0.58884E-01 28216   0.761E+00    0.498E+00
DAV:  12    -0.364119804363E+03    0.93158E-02   -0.15430E-01 27488   0.280E+00    0.279E+00
DAV:  13    -0.364118598809E+03    0.12056E-02   -0.10224E-02 28632   0.953E-01    0.189E+00
DAV:  14    -0.364116345638E+03    0.22532E-02   -0.69631E-03 27016   0.708E-01    0.131E+00
DAV:  15    -0.364117670482E+03   -0.13248E-02   -0.70677E-03 25232   0.521E-01    0.343E-01
DAV:  16    -0.364117953898E+03   -0.28342E-03   -0.10254E-03 26256   0.284E-01    0.225E-01
DAV:  17    -0.364118010727E+03   -0.56829E-04   -0.50425E-05 18808   0.663E-02    0.120E-01
DAV:  18    -0.364118030643E+03   -0.19916E-04   -0.32129E-05 14280   0.792E-02    0.509E-02
DAV:  19    -0.364118035329E+03   -0.46862E-05   -0.20689E-05 10864   0.469E-02
   1 F= -.36411804E+03 E0= -.36411804E+03  d E =-.124629E-23  mag=     2.0004
  in kB     146.95839   147.33928   146.73175     0.00000     0.00000     0.21739
  external pressure =      147.01 kB  Pullay stress =        0.00 kB
